# A comparison of methods: AlAsXeO5 (part 1 of 2)

The nominal charges in AlAsXeO5 are Al +3, As +5, Xe +2 and O -2.

VASP's OUTCAR for polymorph S16, relaxed in r2SCAN+D3(BJ)
  FREE ENERGIE OF THE ION-ELECTRON SYSTEM (eV)
  ---------------------------------------------------
  free  energy   TOTEN  =      -709.74695348 eV
  energy  without entropy=     -709.74695348  energy(sigma->0) =     -709.74695348
 Edisp (eV)   -3.84901
  in kB      -0.82609    -0.80543    -1.71899    -0.00264     0.00821    -0.00342
  external pressure =       -1.12 kB  Pullay stress =        0.00 kB
 VOLUME and BASIS-vectors are now :
 -----------------------------------------------------------------------------
  energy-cutoff  :      600.00
  volume of cell :     1366.48
      direct lattice vectors                 reciprocal lattice vectors
     5.536186234  0.000063485 -0.000060450     0.180629762  0.000000330  0.000014992
    -0.000017604  9.588675168  0.000843844    -0.000001196  0.104289694  0.000005755
    -0.002136526 -0.001420535 25.741576085     0.000000424 -0.000003419  0.038847660
  length of vectors
     5.536186235  9.588675205 25.741576213     0.180629762  0.104289694  0.038847660

VASP's OUTCAR for polymorph S16, relaxed in r2SCAN+D4
  FREE ENERGIE OF THE ION-ELECTRON SYSTEM (eV)
  ---------------------------------------------------
  free  energy   TOTEN  =      -709.80754061 eV
  energy  without entropy=     -709.80754061  energy(sigma->0) =     -709.80754061
  Edisp (eV):   -3.89621
  in kB      -1.49078    -1.48050    -1.42559     0.00469     0.00093    -0.00044
  external pressure =       -1.47 kB  Pullay stress =        0.00 kB
 VOLUME and BASIS-vectors are now :
 -----------------------------------------------------------------------------
  energy-cutoff  :      600.00
  volume of cell :     1376.61
      direct lattice vectors                 reciprocal lattice vectors
     5.537359687 -0.000013840 -0.000157584     0.180591484  0.000002853  0.000017954
    -0.000151556  9.590849678  0.000161638     0.000000261  0.104266049  0.000012895
    -0.002576912 -0.003205752 25.920996166     0.000001098 -0.000000650  0.038578764
  length of vectors
     5.537359689  9.590849680 25.920996493     0.180591485  0.104266049  0.038578764

VASP's OUTCAR for polymorph S16, relaxed in r2SCAN+rVV10
  FREE ENERGIE OF THE ION-ELECTRON SYSTEM (eV)
  ---------------------------------------------------
  free  energy   TOTEN  =      -689.45123454 eV
  energy  without entropy=     -689.45123454  energy(sigma->0) =     -689.45123454
  in kB      -1.70879    -1.70068    -1.31913     0.00784    -0.00364    -0.00538
  external pressure =       -1.58 kB  Pullay stress =        0.00 kB
 VOLUME and BASIS-vectors are now :
 -----------------------------------------------------------------------------
  energy-cutoff  :      600.00
  volume of cell :     1332.31
      direct lattice vectors                 reciprocal lattice vectors
     5.537489425 -0.000333453 -0.000902653     0.180587245 -0.000013267 -0.000042858
     0.000704127  9.590825541 -0.002079045     0.000006277  0.104266309 -0.000007519
     0.005953730  0.001808673 25.086249571     0.000006498  0.000008641  0.039862473
  length of vectors
     5.537489509  9.590825792 25.086250342     0.180587250  0.104266310  0.039862474

VASP's OUTCAR for polymorph S17, relaxed in r2SCAN+D3(BJ)
  FREE ENERGIE OF THE ION-ELECTRON SYSTEM (eV)
  ---------------------------------------------------
  free  energy   TOTEN  =      -709.71940439 eV
  energy  without entropy=     -709.71940439  energy(sigma->0) =     -709.71940439
 Edisp (eV)   -3.83059
  in kB      -1.26730    -1.25128    -1.25840     0.00130     0.02742    -0.00037
  external pressure =       -1.26 kB  Pullay stress =        0.00 kB
 VOLUME and BASIS-vectors are now :
 -----------------------------------------------------------------------------
  energy-cutoff  :      600.00
  volume of cell :     1355.61
      direct lattice vectors                 reciprocal lattice vectors
     5.536652732  0.000350992 -0.001451988     0.180619673  0.000011335  0.019567419
    -0.000483211  9.592502897 -0.001096625    -0.000001537  0.104250290  0.019340275
    -2.765019062 -4.735495547 25.525620758     0.000010274  0.000004479  0.039178268
  length of vectors
     5.536652934  9.592502972 26.107998077     0.181676499  0.106029096  0.039178270

VASP's OUTCAR for polymorph S17, relaxed in r2SCAN+D4
  FREE ENERGIE OF THE ION-ELECTRON SYSTEM (eV)
  ---------------------------------------------------
  free  energy   TOTEN  =      -709.78134885 eV
  energy  without entropy=     -709.78134885  energy(sigma->0) =     -709.78134885
  Edisp (eV):   -3.88055
  in kB      -1.44417    -1.39368    -1.61513     0.00230     0.01844    -0.00471
  external pressure =       -1.48 kB  Pullay stress =        0.00 kB
 VOLUME and BASIS-vectors are now :
 -----------------------------------------------------------------------------
  energy-cutoff  :      600.00
  volume of cell :     1362.27
      direct lattice vectors                 reciprocal lattice vectors
     5.536940235  0.000199437 -0.004374023     0.180620622  0.000019062  0.019568212
    -0.000745795  9.593618570 -0.002461415     0.000011463  0.104240899  0.019263425
    -2.778270899 -4.739541437 25.648912863     0.000030803  0.000010007  0.038993193
  length of vectors
     5.536941966  9.593618914 26.230683812     0.181677528  0.106005871  0.038993206

VASP's OUTCAR for polymorph S17, relaxed in r2SCAN+rVV10
  FREE ENERGIE OF THE ION-ELECTRON SYSTEM (eV)
  ---------------------------------------------------
  free  energy   TOTEN  =      -689.41609152 eV
  energy  without entropy=     -689.41609152  energy(sigma->0) =     -689.41609152
  in kB      -1.69953    -1.67806    -1.53008     0.01677     0.03110    -0.00262
  external pressure =       -1.64 kB  Pullay stress =        0.00 kB
 VOLUME and BASIS-vectors are now :
 -----------------------------------------------------------------------------
  energy-cutoff  :      600.00
  volume of cell :     1331.19
      direct lattice vectors                 reciprocal lattice vectors
     5.535610690 -0.000312311 -0.001268046     0.180653084  0.000013208  0.019826295
    -0.000550972  9.588871119 -0.001367744     0.000010387  0.104290367  0.019657064
    -2.752144081 -4.726925897 25.080114657     0.000009134  0.000005688  0.039874300
  length of vectors
     5.535610844  9.588871232 25.669637252     0.181737775  0.106126721  0.039874302

VASP's OUTCAR for polymorph S7, relaxed in r2SCAN+D3(BJ)
  FREE ENERGIE OF THE ION-ELECTRON SYSTEM (eV)
  ---------------------------------------------------
  free  energy   TOTEN  =      -709.74876832 eV
  energy  without entropy=     -709.74876832  energy(sigma->0) =     -709.74876832
 Edisp (eV)   -3.85008
  in kB      -1.21509    -1.18159    -1.20104    -0.00670    -0.00170    -0.00530
  external pressure =       -1.20 kB  Pullay stress =        0.00 kB
 VOLUME and BASIS-vectors are now :
 -----------------------------------------------------------------------------
  energy-cutoff  :      600.00
  volume of cell :     1367.78
      direct lattice vectors                 reciprocal lattice vectors
     5.537763877  0.000081786  0.000839764     0.180575366 -0.000002799  0.019364701
     0.000107649  9.590942733  0.000382233    -0.000002529  0.104264777  0.006523313
    -2.761651549 -1.611243960 25.752101209    -0.000005888 -0.000001547  0.038831054
  length of vectors
     5.537763941  9.590942741 25.949827419     0.181610722  0.104468643  0.038831055

VASP's OUTCAR for polymorph S7, relaxed in r2SCAN+D4
  FREE ENERGIE OF THE ION-ELECTRON SYSTEM (eV)
  ---------------------------------------------------
  free  energy   TOTEN  =      -709.81604449 eV
  energy  without entropy=     -709.81604449  energy(sigma->0) =     -709.81604449
  Edisp (eV):   -3.90226
  in kB      -1.12973    -1.09564    -0.95157    -0.01024    -0.00639    -0.01452
  external pressure =       -1.06 kB  Pullay stress =        0.00 kB
 VOLUME and BASIS-vectors are now :
 -----------------------------------------------------------------------------
  energy-cutoff  :      600.00
  volume of cell :     1376.10
      direct lattice vectors                 reciprocal lattice vectors
     5.537201158  0.000082426  0.000980804     0.180593246 -0.000003210  0.019239323
     0.000108761  9.590022593  0.000579330    -0.000002700  0.104274650  0.006480503
    -2.760731755 -1.610574028 25.913819306    -0.000006835 -0.000002331  0.038588576
  length of vectors
     5.537201245  9.590022611 26.110182296     0.181615176  0.104475832  0.038588576

VASP's OUTCAR for polymorph S7, relaxed in r2SCAN+rVV10
  FREE ENERGIE OF THE ION-ELECTRON SYSTEM (eV)
  ---------------------------------------------------
  free  energy   TOTEN  =      -689.44354785 eV
  energy  without entropy=     -689.44354785  energy(sigma->0) =     -689.44354785
  in kB      -2.02101    -2.02795    -1.75691    -0.00650     0.01240    -0.00703
  external pressure =       -1.94 kB  Pullay stress =        0.00 kB
 VOLUME and BASIS-vectors are now :
 -----------------------------------------------------------------------------
  energy-cutoff  :      600.00
  volume of cell :     1332.85
      direct lattice vectors                 reciprocal lattice vectors
     5.538237505  0.000056409 -0.000430935     0.180564411  0.000000762  0.019938511
    -0.000062530  9.591727886  0.000199837    -0.000000540  0.104256363  0.006701745
    -2.770600372 -1.612885548 25.090792584     0.000003101 -0.000000830  0.039855547
  length of vectors
     5.538237522  9.591727888 25.294772162     0.181661913  0.104471539  0.039855547

VASP's OUTCAR for polymorph S6, relaxed in r2SCAN+D3(BJ)
  FREE ENERGIE OF THE ION-ELECTRON SYSTEM (eV)
  ---------------------------------------------------
  free  energy   TOTEN  =      -709.74898340 eV
  energy  without entropy=     -709.74898340  energy(sigma->0) =     -709.74898340
 Edisp (eV)   -3.84013
  in kB      -1.10809    -1.09779    -0.66969     0.00274     0.00238     0.00062
  external pressure =       -0.96 kB  Pullay stress =        0.00 kB
 VOLUME and BASIS-vectors are now :
 -----------------------------------------------------------------------------
  energy-cutoff  :      600.00
  volume of cell :     1372.76
      direct lattice vectors                 reciprocal lattice vectors
     5.537470033  0.000045801  0.000480030     0.180586213  0.000005091  0.019278765
    -0.000313708  9.591120941  0.000406024    -0.000001417  0.104262829  0.006400434
    -2.759276032 -1.586710782 25.846847104    -0.000003354 -0.000001638  0.038688980
  length of vectors
     5.537470054  9.591120955 26.042095932     0.181612365  0.104459097  0.038688980

VASP's OUTCAR for polymorph S6, relaxed in r2SCAN+D4
  FREE ENERGIE OF THE ION-ELECTRON SYSTEM (eV)
  ---------------------------------------------------
  free  energy   TOTEN  =      -709.81551848 eV
  energy  without entropy=     -709.81551848  energy(sigma->0) =     -709.81551848
  Edisp (eV):   -3.91291
  in kB      -1.06697    -1.04923    -1.43913    -0.00168    -0.00006    -0.00382
  external pressure =       -1.19 kB  Pullay stress =        0.00 kB
 VOLUME and BASIS-vectors are now :
 -----------------------------------------------------------------------------
  energy-cutoff  :      600.00
  volume of cell :     1369.85
      direct lattice vectors                 reciprocal lattice vectors
     5.537016005  0.000044382  0.000307949     0.180601618  0.000004650  0.019321882
    -0.000316133  9.590288499  0.000646991    -0.000001192  0.104271717  0.006410352
    -2.759835523 -1.585936563 25.796563015    -0.000002156 -0.000002615  0.038764463
  length of vectors
     5.537016014  9.590288526 25.992201721     0.181632265  0.104468577  0.038764463

VASP's OUTCAR for polymorph S6, relaxed in r2SCAN+rVV10
  FREE ENERGIE OF THE ION-ELECTRON SYSTEM (eV)
  ---------------------------------------------------
  free  energy   TOTEN  =      -689.44237592 eV
  energy  without entropy=     -689.44237592  energy(sigma->0) =     -689.44237592
  in kB      -1.98579    -1.94866    -2.19480     0.00102     0.00549    -0.00074
  external pressure =       -2.04 kB  Pullay stress =        0.00 kB
 VOLUME and BASIS-vectors are now :
 -----------------------------------------------------------------------------
  energy-cutoff  :      600.00
  volume of cell :     1343.48
      direct lattice vectors                 reciprocal lattice vectors
     5.536985984  0.000089068  0.000617571     0.180601471  0.000010236  0.019730658
    -0.000546588  9.590001523  0.000028011    -0.000002407  0.104275251  0.006543289
    -2.764012636 -1.587691840 25.300777797    -0.000004408 -0.000000116  0.039523988
  length of vectors
     5.536986019  9.590001539 25.500782113     0.181676059  0.104480346  0.039523988

VASP's OUTCAR for polymorph S3, relaxed in r2SCAN+D3(BJ)
  FREE ENERGIE OF THE ION-ELECTRON SYSTEM (eV)
  ---------------------------------------------------
  free  energy   TOTEN  =      -177.43130707 eV
  energy  without entropy=     -177.43130707  energy(sigma->0) =     -177.43130707
 Edisp (eV)   -0.96071
  in kB      -1.21659    -1.16813    -0.97828    -0.00000    -0.00000     0.00269
  external pressure =       -1.12 kB  Pullay stress =        0.00 kB
 VOLUME and BASIS-vectors are now :
 -----------------------------------------------------------------------------
  energy-cutoff  :      600.00
  volume of cell :      339.90
      direct lattice vectors                 reciprocal lattice vectors
     4.795401820 -2.768709124  0.000745407     0.104262489 -0.180589574  0.026118836
     4.795401820  2.768709124  0.000745407     0.104274633  0.180589574 -0.052005270
     1.588957149  2.768709124 12.800393473    -0.000012144 -0.000000000  0.078124106
  length of vectors
     5.537294411  5.537294411 13.192445115     0.210155786  0.214919383  0.078124107

VASP's OUTCAR for polymorph S3, relaxed in r2SCAN+D4
  FREE ENERGIE OF THE ION-ELECTRON SYSTEM (eV)
  ---------------------------------------------------
  free  energy   TOTEN  =      -177.44867255 eV
  energy  without entropy=     -177.44867255  energy(sigma->0) =     -177.44867255
  Edisp (eV):   -0.97306
  in kB      -1.47412    -1.40147    -0.92658    -0.00000    -0.00000    -0.00228
  external pressure =       -1.27 kB  Pullay stress =        0.00 kB
 VOLUME and BASIS-vectors are now :
 -----------------------------------------------------------------------------
  energy-cutoff  :      600.00
  volume of cell :      342.74
      direct lattice vectors                 reciprocal lattice vectors
     4.795557790 -2.768801718  0.000367804     0.104261171 -0.180583534  0.025911521
     4.795557790  2.768801718  0.000367804     0.104267113  0.180583534 -0.051568825
     1.588029577  2.768801718 12.906620602    -0.000005942 -0.000000000  0.077480347
  length of vectors
     5.537475743  5.537475743 13.295448704     0.210124276  0.214805464  0.077480347

VASP's OUTCAR for polymorph S3, relaxed in r2SCAN+rVV10
  FREE ENERGIE OF THE ION-ELECTRON SYSTEM (eV)
  ---------------------------------------------------
  free  energy   TOTEN  =      -172.35731734 eV
  energy  without entropy=     -172.35731734  energy(sigma->0) =     -172.35731734
  in kB      -1.23175    -1.21174    -1.18717    -0.00000    -0.00000    -0.06840
  external pressure =       -1.21 kB  Pullay stress =        0.00 kB
 VOLUME and BASIS-vectors are now :
 -----------------------------------------------------------------------------
  energy-cutoff  :      600.00
  volume of cell :      330.04
      direct lattice vectors                 reciprocal lattice vectors
     0.000000000 -5.536475667  0.000000000    -0.104292488 -0.180620319 -0.026874086
    -4.794586276  2.768237833  0.001463480    -0.208560425  0.000000000  0.026681650
    -1.590547790  2.768237833-12.432713787    -0.000024550 -0.000000000 -0.080429822
  length of vectors
     5.536475667  5.536352626 12.836095788     0.210292270  0.210260223  0.080429825

VASP's OUTCAR for polymorph S4, relaxed in r2SCAN+D3(BJ)
  FREE ENERGIE OF THE ION-ELECTRON SYSTEM (eV)
  ---------------------------------------------------
  free  energy   TOTEN  =      -354.86050273 eV
  energy  without entropy=     -354.86050273  energy(sigma->0) =     -354.86050273
 Edisp (eV)   -1.90274
  in kB      -1.40289    -1.39667    -1.95788     0.00261    -0.00529    -0.00464
  external pressure =       -1.59 kB  Pullay stress =        0.00 kB
 VOLUME and BASIS-vectors are now :
 -----------------------------------------------------------------------------
  energy-cutoff  :      600.00
  volume of cell :      689.57
      direct lattice vectors                 reciprocal lattice vectors
     5.537155479 -0.000011213 -0.000028706     0.180597932 -0.104261317 -0.000006712
     2.768517199  4.795532016 -0.000225535     0.000000422  0.208527191 -0.000058480
     0.005169541  0.007282791 25.969057235     0.000000200  0.000001696  0.038507366
  length of vectors
     5.537155479  5.537311157 25.969058771     0.208533056  0.208527199  0.038507366

VASP's OUTCAR for polymorph S4, relaxed in r2SCAN+D4
  FREE ENERGIE OF THE ION-ELECTRON SYSTEM (eV)
  ---------------------------------------------------
  free  energy   TOTEN  =      -354.89657432 eV
  energy  without entropy=     -354.89657432  energy(sigma->0) =     -354.89657432
  Edisp (eV):   -1.93612
  in kB      -0.54996    -0.54963    -0.58546     0.00178    -0.00603    -0.00508
  external pressure =       -0.56 kB  Pullay stress =        0.00 kB
 VOLUME and BASIS-vectors are now :
 -----------------------------------------------------------------------------
  energy-cutoff  :      600.00
  volume of cell :      691.72
      direct lattice vectors                 reciprocal lattice vectors
     5.537049948  0.000024725 -0.000042369     0.180602051 -0.104264717 -0.000005572
     2.768495560  4.795447505 -0.000199479    -0.000000932  0.208531647 -0.000059674
     0.005107531  0.007454852 26.050843254     0.000000294  0.000001427  0.038386473
  length of vectors
     5.537049948  5.537227147 26.050844822     0.208538323  0.208531656  0.038386473

VASP's OUTCAR for polymorph S4, relaxed in r2SCAN+rVV10
  FREE ENERGIE OF THE ION-ELECTRON SYSTEM (eV)
  ---------------------------------------------------
  free  energy   TOTEN  =      -344.71524888 eV
  energy  without entropy=     -344.71524888  energy(sigma->0) =     -344.71524888
  in kB      -1.15989    -1.15029    -0.99852     0.00182     0.00067    -0.00251
  external pressure =       -1.10 kB  Pullay stress =        0.00 kB
 VOLUME and BASIS-vectors are now :
 -----------------------------------------------------------------------------
  energy-cutoff  :      600.00
  volume of cell :      666.47
      direct lattice vectors                 reciprocal lattice vectors
     5.536128684  0.000207942 -0.000636312     0.180635566 -0.104274644  0.000084849
     2.767934924  4.794908137 -0.001819245    -0.000007849  0.208559049 -0.000134958
    -0.002414791  0.016246800 25.107323241     0.000004577  0.000012469  0.039829009
  length of vectors
     5.536128725  5.536480028 25.107328614     0.208572328  0.208559093  0.039829011

VASP's OUTCAR for polymorph S5, relaxed in r2SCAN+D3(BJ)
  FREE ENERGIE OF THE ION-ELECTRON SYSTEM (eV)
  ---------------------------------------------------
  free  energy   TOTEN  =      -177.43134801 eV
  energy  without entropy=     -177.43134801  energy(sigma->0) =     -177.43134801
 Edisp (eV)   -0.95785
  in kB      -1.47152    -1.47152    -1.35169     0.00000     0.00000     0.00000
  external pressure =       -1.43 kB  Pullay stress =        0.00 kB
 VOLUME and BASIS-vectors are now :
 -----------------------------------------------------------------------------
  energy-cutoff  :      600.00
  volume of cell :      341.34
      direct lattice vectors                 reciprocal lattice vectors
    -2.768759706  4.795632484 -0.000000000    -0.180586274  0.104261534  0.025933330
     2.768759706  4.795632484 -0.000000000     0.180586274  0.104261534 -0.051866659
    -2.768759706 -1.598544161-12.853472229     0.000000000 -0.000000000 -0.077799989
  length of vectors
     5.537519411  5.537519411 13.245116915     0.210129502  0.214876756  0.077799989

VASP's OUTCAR for polymorph S5, relaxed in r2SCAN+D4
  FREE ENERGIE OF THE ION-ELECTRON SYSTEM (eV)
  ---------------------------------------------------
  free  energy   TOTEN  =      -177.44888964 eV
  energy  without entropy=     -177.44888964  energy(sigma->0) =     -177.44888964
  Edisp (eV):   -0.97310
  in kB      -1.41678    -1.41678    -1.33189     0.00000     0.00000    -0.00000
  external pressure =       -1.39 kB  Pullay stress =        0.00 kB
 VOLUME and BASIS-vectors are now :
 -----------------------------------------------------------------------------
  energy-cutoff  :      600.00
  volume of cell :      342.69
      direct lattice vectors                 reciprocal lattice vectors
    -2.768633336  4.795413606 -0.000000000    -0.180594517  0.104266293  0.025828661
     2.768633336  4.795413606 -0.000000000     0.180594517  0.104266293 -0.051657323
    -2.768633336 -1.598471202-12.905559768    -0.000000000 -0.000000000 -0.077485984
  length of vectors
     5.537266672  5.537266672 13.295635135     0.210126055  0.214835561  0.077485984

VASP's OUTCAR for polymorph S5, relaxed in r2SCAN+rVV10
  FREE ENERGIE OF THE ION-ELECTRON SYSTEM (eV)
  ---------------------------------------------------
  free  energy   TOTEN  =      -172.35662637 eV
  energy  without entropy=     -172.35662637  energy(sigma->0) =     -172.35662637
  in kB      -1.36446    -1.23375    -0.98743    -0.00000    -0.00000    -0.05128
  external pressure =       -1.20 kB  Pullay stress =        0.00 kB
 VOLUME and BASIS-vectors are now :
 -----------------------------------------------------------------------------
  energy-cutoff  :      600.00
  volume of cell :      329.86
      direct lattice vectors                 reciprocal lattice vectors
     4.794773837 -2.768267539  0.001350160     0.104295309 -0.180618381 -0.053636140
     4.794773837  2.768267539  0.001350160     0.104272647  0.180618381  0.026841343
     1.596409182 -2.768267539 12.426285592    -0.000022662 -0.000000000  0.080477482
  length of vectors
     5.536529883  5.536529883 12.830604080     0.215354002  0.210276585  0.080477485

VASP's OUTCAR for polymorph S1, relaxed in r2SCAN+D3(BJ)
  FREE ENERGIE OF THE ION-ELECTRON SYSTEM (eV)
  ---------------------------------------------------
  free  energy   TOTEN  =      -709.74728227 eV
  energy  without entropy=     -709.74728227  energy(sigma->0) =     -709.74728227
 Edisp (eV)   -3.96609
  in kB      -1.82984    -1.85771    -1.15464     0.01042    -0.01597     0.00936
  external pressure =       -1.61 kB  Pullay stress =        0.00 kB
 VOLUME and BASIS-vectors are now :
 -----------------------------------------------------------------------------
  energy-cutoff  :      600.00
  volume of cell :     1286.61
      direct lattice vectors                 reciprocal lattice vectors
     5.540164946  0.000264935  0.000163677     0.180499433  0.000003937  0.020568336
    -0.000299041  9.616175966  0.000783853    -0.000005525  0.103989918  0.018689866
    -2.751845442 -4.340554733 24.149917578    -0.000001223 -0.000003375  0.041407263
  length of vectors
     5.540164955  9.616176002 24.690718656     0.181667559  0.105656113  0.041407263

VASP's OUTCAR for polymorph S1, relaxed in r2SCAN+D4
  FREE ENERGIE OF THE ION-ELECTRON SYSTEM (eV)
  ---------------------------------------------------
  free  energy   TOTEN  =      -709.78919100 eV
  energy  without entropy=     -709.78919100  energy(sigma->0) =     -709.78919100
  Edisp (eV):   -3.99491
  in kB      -1.39360    -1.38595    -0.78396     0.02460    -0.03806    -0.04608
  external pressure =       -1.19 kB  Pullay stress =        0.00 kB
 VOLUME and BASIS-vectors are now :
 -----------------------------------------------------------------------------
  energy-cutoff  :      600.00
  volume of cell :     1292.78
      direct lattice vectors                 reciprocal lattice vectors
     5.539009183 -0.000362370  0.000672889     0.180535222  0.000023094  0.020445724
    -0.001386992  9.614259919  0.001387446     0.000004546  0.104009485  0.018586817
    -2.748595669 -4.337885026 24.274929808    -0.000005005 -0.000005945  0.041193135
  length of vectors
     5.539009236  9.614260119 24.812179304     0.181689280  0.105657194  0.041193135

VASP's OUTCAR for polymorph S1, relaxed in r2SCAN+rVV10
  FREE ENERGIE OF THE ION-ELECTRON SYSTEM (eV)
  ---------------------------------------------------
  free  energy   TOTEN  =      -689.51508284 eV
  energy  without entropy=     -689.51508284  energy(sigma->0) =     -689.51508284
  in kB      -1.38589    -1.37380    -1.51625    -0.02144     0.03115    -0.02153
  external pressure =       -1.43 kB  Pullay stress =        0.00 kB
 VOLUME and BASIS-vectors are now :
 -----------------------------------------------------------------------------
  energy-cutoff  :      600.00
  volume of cell :     1263.39
      direct lattice vectors                 reciprocal lattice vectors
     5.537508313  0.000287397 -0.003218740     0.180598733  0.000015922  0.020812919
    -0.001253612  9.605236668  0.003529915     0.000005670  0.104102876  0.019049394
    -2.736987529 -4.346291761 23.752828206     0.000024472 -0.000015469  0.042100239
  length of vectors
     5.537509256  9.605237399 24.301814760     0.181794060  0.105831415  0.042100249

VASP's OUTCAR for polymorph S2, relaxed in r2SCAN+D3(BJ)
  FREE ENERGIE OF THE ION-ELECTRON SYSTEM (eV)
  ---------------------------------------------------
  free  energy   TOTEN  =      -709.74068964 eV
  energy  without entropy=     -709.74068964  energy(sigma->0) =     -709.74068964
 Edisp (eV)   -3.95804
  in kB      -1.75077    -1.86576    -0.95198    -0.01733    -0.01663     0.01762
  external pressure =       -1.52 kB  Pullay stress =        0.00 kB
 VOLUME and BASIS-vectors are now :
 -----------------------------------------------------------------------------
  energy-cutoff  :      600.00
  volume of cell :     1289.63
      direct lattice vectors                 reciprocal lattice vectors
     5.540209895  0.000230042 -0.001915367     0.180505730  0.000000818  0.020692231
     0.000218004  9.614581086 -0.002281794     0.000002148  0.104013131  0.018704027
    -2.775599253 -4.353963293 24.212716527     0.000014279  0.000009802  0.041304011
  length of vectors
     5.540210230  9.614581359 24.757152284     0.181687884  0.105681465  0.041304015

VASP's OUTCAR for polymorph S2, relaxed in r2SCAN+D4
  FREE ENERGIE OF THE ION-ELECTRON SYSTEM (eV)
  ---------------------------------------------------
  free  energy   TOTEN  =      -709.78482497 eV
  energy  without entropy=     -709.78482497  energy(sigma->0) =     -709.78482497
  Edisp (eV):   -3.98868
  in kB      -1.26371    -1.27944    -1.20562     0.00010    -0.00156    -0.00509
  external pressure =       -1.25 kB  Pullay stress =        0.00 kB
 VOLUME and BASIS-vectors are now :
 -----------------------------------------------------------------------------
  energy-cutoff  :      600.00
  volume of cell :     1294.77
      direct lattice vectors                 reciprocal lattice vectors
     5.538408314  0.000105481 -0.000466709     0.180559021 -0.000003890  0.020530474
    -0.000296894  9.610948858  0.004431915    -0.000000420  0.104039454  0.018530760
    -2.765688653 -4.332166399 24.322535995     0.000003465 -0.000018958  0.041111151
  length of vectors
     5.538408335  9.610949884 24.859655200     0.181722482  0.105676852  0.041111156

VASP's OUTCAR for polymorph S2, relaxed in r2SCAN+rVV10
  FREE ENERGIE OF THE ION-ELECTRON SYSTEM (eV)
  ---------------------------------------------------
  free  energy   TOTEN  =      -689.50803446 eV
  energy  without entropy=     -689.50803446  energy(sigma->0) =     -689.50803446
  in kB      -1.70287    -1.56544    -1.52845     0.00100     0.06849    -0.01162
  external pressure =       -1.60 kB  Pullay stress =        0.00 kB
 VOLUME and BASIS-vectors are now :
 -----------------------------------------------------------------------------
  energy-cutoff  :      600.00
  volume of cell :     1264.95
      direct lattice vectors                 reciprocal lattice vectors
     5.537781146 -0.000011668 -0.001370326     0.180582927 -0.000002427  0.020963153
    -0.000160425  9.607115654  0.002494055     0.000004933  0.104084569  0.019048039
    -2.760110288 -4.350990981 23.775919611     0.000010407 -0.000010918  0.042058572
  length of vectors
     5.537781316  9.607115979 24.327837649     0.181795619  0.105813162  0.042058574
